# A comparison of methods: K6Rb6Tl6Hg7Au7F32 (part 1 of 2)

The nominal charges in K6Rb6Tl6Hg7Au7F32 are K +1, Rb +1, Tl +1, Hg +1, Au +1 and F -1.

VASP's OUTCAR for polymorph F1, relaxed in r2SCAN+D3(BJ)
  FREE ENERGIE OF THE ION-ELECTRON SYSTEM (eV)
  ---------------------------------------------------
  free  energy   TOTEN  =     -1390.79106285 eV
  energy  without entropy=    -1390.76693497  energy(sigma->0) =    -1390.77899891
 Edisp (eV)   -5.81886
  in kB      -1.79791    -1.66542    -2.44589     0.19824     0.22538    -0.17814
  external pressure =       -1.97 kB  Pullay stress =        0.00 kB
 VOLUME and BASIS-vectors are now :
 -----------------------------------------------------------------------------
  energy-cutoff  :      600.00
  volume of cell :     1214.19
      direct lattice vectors                 reciprocal lattice vectors
     6.935381458  0.007923417  0.001984668     0.144208028 -0.011577393 -0.023154634
     0.901320488 11.201984421  0.012432884    -0.000093413  0.089310851 -0.030127385
     2.934410010  5.277824026 15.636698725    -0.000018229 -0.000069542  0.063979011
  length of vectors
     6.935386268 11.238193278 16.762235399     0.146513237  0.094255484  0.063979052

VASP's OUTCAR for polymorph F1, relaxed in r2SCAN+D4
  FREE ENERGIE OF THE ION-ELECTRON SYSTEM (eV)
  ---------------------------------------------------
  free  energy   TOTEN  =     -1388.83309528 eV
  energy  without entropy=    -1388.80742637  energy(sigma->0) =    -1388.82026082
  Edisp (eV):   -3.81564
  in kB      -2.11237    -1.93361    -3.07448     0.14968     0.04553    -0.16630
  external pressure =       -2.37 kB  Pullay stress =        0.00 kB
 VOLUME and BASIS-vectors are now :
 -----------------------------------------------------------------------------
  energy-cutoff  :      600.00
  volume of cell :     1227.58
      direct lattice vectors                 reciprocal lattice vectors
     6.956780711  0.011101613  0.009700171     0.143795420 -0.011585601 -0.023152812
     0.909197297 11.221798311  0.031405530    -0.000100404  0.089204607 -0.030084420
     2.963227053  5.313352266 15.744959814    -0.000088389 -0.000170793  0.063586660
  length of vectors
     6.956796332 11.258613741 16.879460490     0.146107501  0.094141087  0.063586951

VASP's OUTCAR for polymorph F1, relaxed in r2SCAN+rVV10
  FREE ENERGIE OF THE ION-ELECTRON SYSTEM (eV)
  ---------------------------------------------------
  free  energy   TOTEN  =     -1362.59069045 eV
  energy  without entropy=    -1362.56907960  energy(sigma->0) =    -1362.57988503
  in kB      -2.00519    -1.77228    -2.67161     0.23028     0.19371    -0.21883
  external pressure =       -2.15 kB  Pullay stress =        0.00 kB
 VOLUME and BASIS-vectors are now :
 -----------------------------------------------------------------------------
  energy-cutoff  :      600.00
  volume of cell :     1203.01
      direct lattice vectors                 reciprocal lattice vectors
     6.913431091  0.000972340 -0.002820277     0.144638088 -0.011419399 -0.023277384
     0.884141277 11.170708648  0.013649671    -0.000024842  0.089558483 -0.030019422
     2.920297274  5.224109511 15.582937470     0.000026199 -0.000080514  0.064194835
  length of vectors
     6.913431734 11.205651423 16.692734843     0.146943580  0.094455747  0.064194891

VASP's OUTCAR for polymorph S36, relaxed in r2SCAN+D3(BJ)
  FREE ENERGIE OF THE ION-ELECTRON SYSTEM (eV)
  ---------------------------------------------------
  free  energy   TOTEN  =     -1390.60574897 eV
  energy  without entropy=    -1390.58369301  energy(sigma->0) =    -1390.59472099
 Edisp (eV)   -5.80976
  in kB      -1.19686    -1.55191    -1.68242     0.24263    -0.06588    -0.05229
  external pressure =       -1.48 kB  Pullay stress =        0.00 kB
 VOLUME and BASIS-vectors are now :
 -----------------------------------------------------------------------------
  energy-cutoff  :      600.00
  volume of cell :     1219.86
      direct lattice vectors                 reciprocal lattice vectors
     6.960974971  0.010886014 -0.009429101     0.143656538 -0.016986127 -0.020717166
     1.306497081 11.055654239 -0.005111905    -0.000172806  0.090461178 -0.023134766
     2.765499111  4.058511691 15.848868104     0.000085411  0.000019072  0.063076201
  length of vectors
     6.960989870 11.132585118 16.592351330     0.146133263  0.093372758  0.063076262

VASP's OUTCAR for polymorph S36, relaxed in r2SCAN+D4
  FREE ENERGIE OF THE ION-ELECTRON SYSTEM (eV)
  ---------------------------------------------------
  free  energy   TOTEN  =     -1388.66545037 eV
  energy  without entropy=    -1388.64178431  energy(sigma->0) =    -1388.65361734
  Edisp (eV):   -3.81597
  in kB      -0.99846    -1.32506    -1.48923     0.18597     0.01310    -0.05385
  external pressure =       -1.27 kB  Pullay stress =        0.00 kB
 VOLUME and BASIS-vectors are now :
 -----------------------------------------------------------------------------
  energy-cutoff  :      600.00
  volume of cell :     1233.96
      direct lattice vectors                 reciprocal lattice vectors
     6.981535385  0.012617607 -0.010168696     0.143235548 -0.016936702 -0.020617383
     1.313056134 11.107430773 -0.002275966    -0.000196343  0.090048304 -0.023068977
     2.773038858  4.082357620 15.911625149     0.000091510  0.000002057  0.062830656
  length of vectors
     6.981554192 11.184772683 16.659387838     0.145699522  0.092956513  0.062830723

VASP's OUTCAR for polymorph S36, relaxed in r2SCAN+rVV10
  FREE ENERGIE OF THE ION-ELECTRON SYSTEM (eV)
  ---------------------------------------------------
  free  energy   TOTEN  =     -1362.38943784 eV
  energy  without entropy=    -1362.36761500  energy(sigma->0) =    -1362.37852642
  in kB      -1.48608    -1.83345    -1.86444     0.29294    -0.11987    -0.04839
  external pressure =       -1.73 kB  Pullay stress =        0.00 kB
 VOLUME and BASIS-vectors are now :
 -----------------------------------------------------------------------------
  energy-cutoff  :      600.00
  volume of cell :     1208.78
      direct lattice vectors                 reciprocal lattice vectors
     6.939861758 -0.002291737 -0.008326369     0.144064158 -0.016864320 -0.021138693
     1.288920317 11.025730932 -0.012026738     0.000001949  0.090671257 -0.023331719
     2.792467188  4.062993403 15.789756617     0.000075970  0.000060169  0.063303280
  length of vectors
     6.939867132 11.100819916 16.541529627     0.146580119  0.093625028  0.063303354

VASP's OUTCAR for polymorph S48, relaxed in r2SCAN+D3(BJ)
  FREE ENERGIE OF THE ION-ELECTRON SYSTEM (eV)
  ---------------------------------------------------
  free  energy   TOTEN  =     -1390.49687614 eV
  energy  without entropy=    -1390.46515442  energy(sigma->0) =    -1390.48101528
 Edisp (eV)   -5.67689
  in kB      -1.47311    -1.85310    -1.95095     0.33357     0.08141     0.23050
  external pressure =       -1.76 kB  Pullay stress =        0.00 kB
 VOLUME and BASIS-vectors are now :
 -----------------------------------------------------------------------------
  energy-cutoff  :      600.00
  volume of cell :     1246.58
      direct lattice vectors                 reciprocal lattice vectors
     7.003141729  0.009242216 -0.002180950     0.142810456 -0.016700555 -0.014895625
     1.298206836 11.100129439  0.001287962    -0.000126891  0.090106851 -0.025608515
     2.206287859  4.561299240 16.038585112     0.000019430 -0.000009507  0.062349670
  length of vectors
     7.003148167 11.175787051 16.819909907     0.144553155  0.093675273  0.062349674

VASP's OUTCAR for polymorph S48, relaxed in r2SCAN+D4
  FREE ENERGIE OF THE ION-ELECTRON SYSTEM (eV)
  ---------------------------------------------------
  free  energy   TOTEN  =     -1388.59850524 eV
  energy  without entropy=    -1388.56610498  energy(sigma->0) =    -1388.58230511
  Edisp (eV):   -3.75161
  in kB      -0.62877    -0.97312    -1.05220     0.28460     0.04700     0.18092
  external pressure =       -0.88 kB  Pullay stress =        0.00 kB
 VOLUME and BASIS-vectors are now :
 -----------------------------------------------------------------------------
  energy-cutoff  :      600.00
  volume of cell :     1253.34
      direct lattice vectors                 reciprocal lattice vectors
     7.012845792  0.015975795  0.001005871     0.142635883 -0.016802771 -0.014927389
     1.310664729 11.123042139  0.003342222    -0.000201211  0.089934854 -0.025567175
     2.221035666  4.574444541 16.073543924    -0.000008884 -0.000017649  0.062220284
  length of vectors
     7.012864061 11.199996412 16.858747183     0.144395828  0.093498657  0.062220287

VASP's OUTCAR for polymorph S48, relaxed in r2SCAN+rVV10
  FREE ENERGIE OF THE ION-ELECTRON SYSTEM (eV)
  ---------------------------------------------------
  free  energy   TOTEN  =     -1362.21273601 eV
  energy  without entropy=    -1362.18166413  energy(sigma->0) =    -1362.19720007
  in kB      -1.32043    -1.67462    -1.93257     0.32479    -0.01067     0.27451
  external pressure =       -1.64 kB  Pullay stress =        0.00 kB
 VOLUME and BASIS-vectors are now :
 -----------------------------------------------------------------------------
  energy-cutoff  :      600.00
  volume of cell :     1236.34
      direct lattice vectors                 reciprocal lattice vectors
     6.979026206 -0.026323816  0.002427658     0.143227214 -0.017086520 -0.014938279
     1.320874610 11.063760662  0.009640859     0.000349742  0.090365710 -0.025573955
     2.209196653  4.522129673 16.009182010    -0.000021930 -0.000051828  0.062481819
  length of vectors
     6.979076273 11.142333808 16.781660086     0.145014262  0.093915447  0.062481845

VASP's OUTCAR for polymorph S57, relaxed in r2SCAN+D3(BJ)
  FREE ENERGIE OF THE ION-ELECTRON SYSTEM (eV)
  ---------------------------------------------------
  free  energy   TOTEN  =     -1390.66861361 eV
  energy  without entropy=    -1390.65124213  energy(sigma->0) =    -1390.65992787
 Edisp (eV)   -5.74993
  in kB      -2.34817    -2.45092    -2.45232     0.03401     0.10843    -0.08952
  external pressure =       -2.42 kB  Pullay stress =        0.00 kB
 VOLUME and BASIS-vectors are now :
 -----------------------------------------------------------------------------
  energy-cutoff  :      600.00
  volume of cell :     1230.82
      direct lattice vectors                 reciprocal lattice vectors
     6.880752592  0.000647346 -0.003752651     0.145319794 -0.014324156 -0.026573683
     1.103551325 11.181106297  0.007825149    -0.000021253  0.089455159 -0.023537630
     3.340819608  4.210685750 15.999765516     0.000034094 -0.000047110  0.062506195
  length of vectors
     6.880753645 11.235436119 16.878490653     0.148422319  0.092499978  0.062506222

VASP's OUTCAR for polymorph S57, relaxed in r2SCAN+D4
  FREE ENERGIE OF THE ION-ELECTRON SYSTEM (eV)
  ---------------------------------------------------
  free  energy   TOTEN  =     -1388.74044885 eV
  energy  without entropy=    -1388.72302661  energy(sigma->0) =    -1388.73173773
  Edisp (eV):   -3.78295
  in kB      -2.29106    -2.40952    -2.47778     0.06960     0.11219    -0.11758
  external pressure =       -2.39 kB  Pullay stress =        0.00 kB
 VOLUME and BASIS-vectors are now :
 -----------------------------------------------------------------------------
  energy-cutoff  :      600.00
  volume of cell :     1242.17
      direct lattice vectors                 reciprocal lattice vectors
     6.900723732  0.003092277 -0.007447438     0.144890266 -0.014325012 -0.026398313
     1.110723053 11.212911940  0.011662168    -0.000065330  0.089213803 -0.023490966
     3.343434081  4.230015555 16.055421262     0.000067256 -0.000071447  0.062289076
  length of vectors
     6.900728444 11.267796407 16.936591598     0.147970490  0.092254715  0.062289153

VASP's OUTCAR for polymorph S57, relaxed in r2SCAN+rVV10
  FREE ENERGIE OF THE ION-ELECTRON SYSTEM (eV)
  ---------------------------------------------------
  free  energy   TOTEN  =     -1362.43201203 eV
  energy  without entropy=    -1362.41474519  energy(sigma->0) =    -1362.42337861
  in kB      -1.25713    -1.25610    -1.27060     0.00677     0.04226    -0.07117
  external pressure =       -1.26 kB  Pullay stress =        0.00 kB
 VOLUME and BASIS-vectors are now :
 -----------------------------------------------------------------------------
  energy-cutoff  :      600.00
  volume of cell :     1218.93
      direct lattice vectors                 reciprocal lattice vectors
     6.857333877 -0.002709726  0.014431296     0.145879189 -0.014434775 -0.026429812
     1.103144242 11.139248829  0.005041224     0.000084950  0.089774887 -0.023509201
     3.305826584  4.177570716 15.964888438    -0.000131893 -0.000015300  0.062668771
  length of vectors
     6.857349598 11.193740085 16.830277755     0.148955146  0.092802048  0.062668911

VASP's OUTCAR for polymorph S73, relaxed in r2SCAN+D3(BJ)
  FREE ENERGIE OF THE ION-ELECTRON SYSTEM (eV)
  ---------------------------------------------------
  free  energy   TOTEN  =     -1390.57232358 eV
  energy  without entropy=    -1390.55360964  energy(sigma->0) =    -1390.56296661
 Edisp (eV)   -5.70513
  in kB      -2.27735    -2.36319    -2.45281     0.08173     0.02660    -0.05702
  external pressure =       -2.36 kB  Pullay stress =        0.00 kB
 VOLUME and BASIS-vectors are now :
 -----------------------------------------------------------------------------
  energy-cutoff  :      600.00
  volume of cell :     1243.42
      direct lattice vectors                 reciprocal lattice vectors
     6.911211345  0.003423508 -0.009304134     0.144669526 -0.014954202 -0.022519892
     1.160932639 11.235015907 -0.002625252    -0.000082806  0.089009276 -0.028757471
     3.027140961  5.175364057 16.009917632     0.000084061  0.000005905  0.062443480
  length of vectors
     6.911218455 11.294837489 17.095772521     0.147173521  0.093539565  0.062443537

VASP's OUTCAR for polymorph S73, relaxed in r2SCAN+D4
  FREE ENERGIE OF THE ION-ELECTRON SYSTEM (eV)
  ---------------------------------------------------
  free  energy   TOTEN  =     -1388.66716192 eV
  energy  without entropy=    -1388.64860077  energy(sigma->0) =    -1388.65788134
  Edisp (eV):   -3.76971
  in kB      -1.82851    -1.86613    -1.71833     0.02750    -0.02942     0.00336
  external pressure =       -1.80 kB  Pullay stress =        0.00 kB
 VOLUME and BASIS-vectors are now :
 -----------------------------------------------------------------------------
  energy-cutoff  :      600.00
  volume of cell :     1251.69
      direct lattice vectors                 reciprocal lattice vectors
     6.929891987  0.003212740 -0.018549606     0.144249631 -0.014904825 -0.022292736
     1.163712877 11.263937751 -0.000980874    -0.000118103  0.088788598 -0.028743844
     3.013771505  5.193162104 16.029089642     0.000166925 -0.000011815  0.062359018
  length of vectors
     6.929917558 11.323891658 17.116759800     0.146721082  0.093325440  0.062359242

VASP's OUTCAR for polymorph S73, relaxed in r2SCAN+rVV10
  FREE ENERGIE OF THE ION-ELECTRON SYSTEM (eV)
  ---------------------------------------------------
  free  energy   TOTEN  =     -1362.31287967 eV
  energy  without entropy=    -1362.29343196  energy(sigma->0) =    -1362.30315582
  in kB      -1.67386    -1.70854    -2.36117     0.19077     0.09053    -0.01945
  external pressure =       -1.91 kB  Pullay stress =        0.00 kB
 VOLUME and BASIS-vectors are now :
 -----------------------------------------------------------------------------
  energy-cutoff  :      600.00
  volume of cell :     1230.80
      direct lattice vectors                 reciprocal lattice vectors
     6.884922037  0.008280898  0.048564878     0.145416131 -0.014753643 -0.021755457
     1.137487264 11.194884164  0.011200446     0.000095831  0.089345613 -0.028820280
     2.915715977  5.155637734 15.992662985    -0.000441652 -0.000017771  0.062614922
  length of vectors
     6.885098298 11.252530123 17.054244910     0.147772870  0.093878945  0.062616482

VASP's OUTCAR for polymorph S95, relaxed in r2SCAN+D3(BJ)
  FREE ENERGIE OF THE ION-ELECTRON SYSTEM (eV)
  ---------------------------------------------------
  free  energy   TOTEN  =     -1390.56339251 eV
  energy  without entropy=    -1390.54580817  energy(sigma->0) =    -1390.55460034
 Edisp (eV)   -5.75567
  in kB      -2.04248    -2.07548    -2.08816     0.04803     0.08073    -0.02938
  external pressure =       -2.07 kB  Pullay stress =        0.00 kB
 VOLUME and BASIS-vectors are now :
 -----------------------------------------------------------------------------
  energy-cutoff  :      600.00
  volume of cell :     1230.79
      direct lattice vectors                 reciprocal lattice vectors
     6.871721074 -0.004158999 -0.001203227     0.145509663 -0.016285605 -0.025304468
     1.250281398 11.151055648  0.012896639     0.000049710  0.089702294 -0.026163355
     3.318143366  4.684079818 16.065892206     0.000010858 -0.000073227  0.062262771
  length of vectors
     6.871722438 11.220936323 17.060585321     0.148588691  0.093439955  0.062262815

VASP's OUTCAR for polymorph S95, relaxed in r2SCAN+D4
  FREE ENERGIE OF THE ION-ELECTRON SYSTEM (eV)
  ---------------------------------------------------
  free  energy   TOTEN  =     -1388.63856266 eV
  energy  without entropy=    -1388.62089157  energy(sigma->0) =    -1388.62972712
  Edisp (eV):   -3.78773
  in kB      -2.15991    -2.16022    -2.23264     0.03516     0.11566    -0.04111
  external pressure =       -2.18 kB  Pullay stress =        0.00 kB
 VOLUME and BASIS-vectors are now :
 -----------------------------------------------------------------------------
  energy-cutoff  :      600.00
  volume of cell :     1243.07
      direct lattice vectors                 reciprocal lattice vectors
     6.893715040 -0.010809006 -0.006449759     0.145010978 -0.016075557 -0.025098176
     1.243523087 11.187182152  0.019296874     0.000115756  0.089420225 -0.026133098
     3.312012765  4.707096869 16.121052561     0.000057878 -0.000113467  0.062051929
  length of vectors
     6.893726532 11.256099081 17.117667048     0.148042311  0.093160769  0.062052060

VASP's OUTCAR for polymorph S95, relaxed in r2SCAN+rVV10
  FREE ENERGIE OF THE ION-ELECTRON SYSTEM (eV)
  ---------------------------------------------------
  free  energy   TOTEN  =     -1362.33533379 eV
  energy  without entropy=    -1362.31785018  energy(sigma->0) =    -1362.32659198
  in kB      -2.09512    -2.06355    -2.19045     0.06128     0.07808    -0.01675
  external pressure =       -2.12 kB  Pullay stress =        0.00 kB
 VOLUME and BASIS-vectors are now :
 -----------------------------------------------------------------------------
  energy-cutoff  :      600.00
  volume of cell :     1219.15
      direct lattice vectors                 reciprocal lattice vectors
     6.853292470  0.003400180  0.001275143     0.145928127 -0.016393656 -0.025400608
     1.248141016 11.111809978 -0.000957229    -0.000039785  0.089996556 -0.026150114
     3.309576017  4.653545891 16.010309742    -0.000011625  0.000006686  0.062460213
  length of vectors
     6.853293432 11.181689403 16.998199929     0.149026712  0.093718782  0.062460215

VASP's OUTCAR for polymorph S82, relaxed in r2SCAN+D3(BJ)
  FREE ENERGIE OF THE ION-ELECTRON SYSTEM (eV)
  ---------------------------------------------------
  free  energy   TOTEN  =     -1390.62081995 eV
  energy  without entropy=    -1390.58371354  energy(sigma->0) =    -1390.60226675
 Edisp (eV)   -5.80282
  in kB      -2.52467    -2.37610    -2.71123    -0.22665     0.08867     0.04196
  external pressure =       -2.54 kB  Pullay stress =        0.00 kB
 VOLUME and BASIS-vectors are now :
 -----------------------------------------------------------------------------
  energy-cutoff  :      600.00
  volume of cell :     1220.37
      direct lattice vectors                 reciprocal lattice vectors
     6.909703427  0.001303916 -0.001696905     0.144728067  0.014054322  0.027311358
    -1.082340916 11.140984734  0.002421162    -0.000009017  0.089750788  0.032250092
    -2.438248543 -5.696357383 15.852065683     0.000015494 -0.000012204  0.063081259
  length of vectors
     6.909703759 11.193435959 17.020033191     0.147951504  0.095369138  0.063081262

VASP's OUTCAR for polymorph S82, relaxed in r2SCAN+D4
  FREE ENERGIE OF THE ION-ELECTRON SYSTEM (eV)
  ---------------------------------------------------
  free  energy   TOTEN  =     -1388.67423227 eV
  energy  without entropy=    -1388.63640158  energy(sigma->0) =    -1388.65531692
  Edisp (eV):   -3.82630
  in kB      -1.53052    -1.39772    -1.74142    -0.17467     0.08650     0.03054
  external pressure =       -1.56 kB  Pullay stress =        0.00 kB
 VOLUME and BASIS-vectors are now :
 -----------------------------------------------------------------------------
  energy-cutoff  :      600.00
  volume of cell :     1229.24
      direct lattice vectors                 reciprocal lattice vectors
     6.927410194 -0.001844566 -0.000160528     0.144358477  0.014100157  0.027241587
    -1.090183042 11.173862627 -0.006462791     0.000024583  0.089515626  0.032262078
    -2.438376880 -5.724117623 15.884219085     0.000001469  0.000036564  0.062968968
  length of vectors
     6.927410441 11.226920630 17.059297182     0.147581463  0.095151928  0.062968978

VASP's OUTCAR for polymorph S82, relaxed in r2SCAN+rVV10
  FREE ENERGIE OF THE ION-ELECTRON SYSTEM (eV)
  ---------------------------------------------------
  free  energy   TOTEN  =     -1362.41197351 eV
  energy  without entropy=    -1362.37345814  energy(sigma->0) =    -1362.39271583
  in kB      -1.80258    -1.67037    -2.10704    -0.18206     0.14244     0.09221
  external pressure =       -1.86 kB  Pullay stress =        0.00 kB
 VOLUME and BASIS-vectors are now :
 -----------------------------------------------------------------------------
  energy-cutoff  :      600.00
  volume of cell :     1207.29
      direct lattice vectors                 reciprocal lattice vectors
     6.895941890  0.000000000  0.000000000     0.145012823  0.014152461  0.027391674
    -1.082278290 11.089536212  0.000000000    -0.000000000  0.090175097  0.032401205
    -2.428444572 -5.672544028 15.787135028     0.000000000 -0.000000000  0.063342715
  length of vectors
     6.895941890 11.142223283 16.950183809     0.148254223  0.095819550  0.063342715

VASP's OUTCAR for polymorph S103, relaxed in r2SCAN+D3(BJ)
  FREE ENERGIE OF THE ION-ELECTRON SYSTEM (eV)
  ---------------------------------------------------
  free  energy   TOTEN  =     -1390.69980660 eV
  energy  without entropy=    -1390.68010720  energy(sigma->0) =    -1390.68995690
 Edisp (eV)   -5.75442
  in kB      -1.95385    -2.24580    -2.25812    -0.04000    -0.11548     0.16622
  external pressure =       -2.15 kB  Pullay stress =        0.00 kB
 VOLUME and BASIS-vectors are now :
 -----------------------------------------------------------------------------
  energy-cutoff  :      600.00
  volume of cell :     1233.30
      direct lattice vectors                 reciprocal lattice vectors
     6.943161076  0.004047150  0.004029027     0.144003453  0.006505896  0.033382016
    -0.504505904 11.264308636 -0.018987047    -0.000068627  0.088821857  0.029042618
    -3.423770092 -5.160779444 15.775266820    -0.000036861  0.000105244  0.063416800
  length of vectors
     6.943163424 11.275616869 16.947415418     0.147965132  0.093449455  0.063416898

VASP's OUTCAR for polymorph S103, relaxed in r2SCAN+D4
  FREE ENERGIE OF THE ION-ELECTRON SYSTEM (eV)
  ---------------------------------------------------
  free  energy   TOTEN  =     -1388.77589000 eV
  energy  without entropy=    -1388.75638413  energy(sigma->0) =    -1388.76613706
  Edisp (eV):   -3.79896
  in kB      -1.69178    -1.91511    -2.01171    -0.06846    -0.19226     0.19840
  external pressure =       -1.87 kB  Pullay stress =        0.00 kB
 VOLUME and BASIS-vectors are now :
 -----------------------------------------------------------------------------
  energy-cutoff  :      600.00
  volume of cell :     1241.99
      direct lattice vectors                 reciprocal lattice vectors
     6.956728658  0.006974978  0.007262451     0.143704593  0.006439506  0.033215229
    -0.500758627 11.286932248 -0.021705335    -0.000119128  0.088648466  0.028973494
    -3.425296515 -5.176104893 15.822934837    -0.000066121  0.000118649  0.063223900
  length of vectors
     6.956735945 11.298056023 16.996763955     0.147633765  0.093263219  0.063224046

VASP's OUTCAR for polymorph S103, relaxed in r2SCAN+rVV10
  FREE ENERGIE OF THE ION-ELECTRON SYSTEM (eV)
  ---------------------------------------------------
  free  energy   TOTEN  =     -1362.45092792 eV
  energy  without entropy=    -1362.42991154  energy(sigma->0) =    -1362.44041973
  in kB      -1.92117    -2.18998    -2.18702    -0.05204    -0.08420     0.15183
  external pressure =       -2.10 kB  Pullay stress =        0.00 kB
 VOLUME and BASIS-vectors are now :
 -----------------------------------------------------------------------------
  energy-cutoff  :      600.00
  volume of cell :     1221.27
      direct lattice vectors                 reciprocal lattice vectors
     6.924129581  0.000104018 -0.000733171     0.144425938  0.006588268  0.033549100
    -0.509835226 11.223858015 -0.009310210     0.000001723  0.089119992  0.028920286
    -3.418782984 -5.100989120 15.719277723     0.000006737  0.000053091  0.063634848
  length of vectors
     6.924129620 11.235435345 16.876132828     0.148417651  0.093695015  0.063634871

VASP's OUTCAR for HgF, relaxed in r2SCAN+D3(BJ)
  FREE ENERGIE OF THE ION-ELECTRON SYSTEM (eV)
  ---------------------------------------------------
  free  energy   TOTEN  =      -110.58990730 eV
  energy  without entropy=     -110.58990730  energy(sigma->0) =     -110.58990730
 Edisp (eV)   -0.40160
  in kB      -0.81574    -0.81574    -2.94938     0.00000     0.00000     0.00000
  external pressure =       -1.53 kB  Pullay stress =        0.00 kB
 VOLUME and BASIS-vectors are now :
 -----------------------------------------------------------------------------
  energy-cutoff  :      600.00
  volume of cell :       72.20
      direct lattice vectors                 reciprocal lattice vectors
    -3.622185048  0.000000000  0.000000000    -0.276076453  0.000000000 -0.090859085
    -0.000000000  3.622185048  0.000000000    -0.000000000  0.276076453 -0.090859085
     1.811092524 -1.811092524 -5.503026993    -0.000000000  0.000000000 -0.181718171
  length of vectors
     3.622185048  3.622185048  6.069877952     0.290643392  0.290643392  0.181718171

VASP's OUTCAR for HgF, relaxed in r2SCAN+D4
  FREE ENERGIE OF THE ION-ELECTRON SYSTEM (eV)
  ---------------------------------------------------
  free  energy   TOTEN  =      -110.51476897 eV
  energy  without entropy=     -110.51476897  energy(sigma->0) =     -110.51476897
  Edisp (eV):   -0.32455
  in kB      -1.52062    -1.52062    -3.83122     0.00000     0.00000     0.00000
  external pressure =       -2.29 kB  Pullay stress =        0.00 kB
 VOLUME and BASIS-vectors are now :
 -----------------------------------------------------------------------------
  energy-cutoff  :      600.00
  volume of cell :       72.58
      direct lattice vectors                 reciprocal lattice vectors
    -3.631688029  0.000000000  0.000000000    -0.275354048  0.000000000 -0.090861333
    -0.000000000  3.631688029  0.000000000    -0.000000000  0.275354048 -0.090861333
     1.815844015 -1.815844015 -5.502890872    -0.000000000  0.000000000 -0.181722666
  length of vectors
     3.631688029  3.631688029  6.072593097     0.289957986  0.289957986  0.181722666

VASP's OUTCAR for HgF, relaxed in r2SCAN+rVV10
  FREE ENERGIE OF THE ION-ELECTRON SYSTEM (eV)
  ---------------------------------------------------
  free  energy   TOTEN  =      -108.48389731 eV
  energy  without entropy=     -108.48389731  energy(sigma->0) =     -108.48389731
  in kB      -0.91648    -0.91648    -0.85908     0.00000     0.00000     0.00000
  external pressure =       -0.90 kB  Pullay stress =        0.00 kB
 VOLUME and BASIS-vectors are now :
 -----------------------------------------------------------------------------
  energy-cutoff  :      600.00
  volume of cell :       71.26
      direct lattice vectors                 reciprocal lattice vectors
    -0.000000000 -3.596998328  0.000000000     0.000000000 -0.278009582  0.090782550
    -3.596998328 -0.000000000  0.000000000    -0.278009582  0.000000000 -0.090782550
     1.798499164 -1.798499164 -5.507666404     0.000000000  0.000000000 -0.181565100
  length of vectors
     3.596998328  3.596998328  6.066596056     0.292456490  0.292456490  0.181565100

VASP's OUTCAR for TlF, relaxed in r2SCAN+D3(BJ)
  FREE ENERGIE OF THE ION-ELECTRON SYSTEM (eV)
  ---------------------------------------------------
  free  energy   TOTEN  =      -240.49680974 eV
  energy  without entropy=     -240.49680974  energy(sigma->0) =     -240.49680974
 Edisp (eV)   -0.65872
  in kB      -1.83012    -1.23365    -1.37344     0.00000     0.00000     0.00000
  external pressure =       -1.48 kB  Pullay stress =        0.00 kB
 VOLUME and BASIS-vectors are now :
 -----------------------------------------------------------------------------
  energy-cutoff  :      600.00
  volume of cell :      167.53
      direct lattice vectors                 reciprocal lattice vectors
     0.000000000  0.000000000 -5.044900338    -0.000000000 -0.000000000 -0.198219971
     0.000000000 -5.446057708  0.000000000    -0.000000000 -0.183619061 -0.000000000
    -6.097455038  0.000000000  0.000000000    -0.164002849 -0.000000000 -0.000000000
  length of vectors
     5.044900338  5.446057708  6.097455038     0.198219971  0.183619061  0.164002849

VASP's OUTCAR for TlF, relaxed in r2SCAN+D4
  FREE ENERGIE OF THE ION-ELECTRON SYSTEM (eV)
  ---------------------------------------------------
  free  energy   TOTEN  =      -240.39469491 eV
  energy  without entropy=     -240.39469491  energy(sigma->0) =     -240.39469491
  Edisp (eV):   -0.54784
  in kB      -1.45406    -1.72605    -1.34740     0.00000    -0.00000     0.00000
  external pressure =       -1.51 kB  Pullay stress =        0.00 kB
 VOLUME and BASIS-vectors are now :
 -----------------------------------------------------------------------------
  energy-cutoff  :      600.00
  volume of cell :      170.03
      direct lattice vectors                 reciprocal lattice vectors
     0.000000000  0.000000000 -5.061411053    -0.000000000 -0.000000000 -0.197573362
     0.000000000 -5.484360926  0.000000000    -0.000000000 -0.182336650 -0.000000000
    -6.125336717  0.000000000  0.000000000    -0.163256331 -0.000000000 -0.000000000
  length of vectors
     5.061411053  5.484360926  6.125336717     0.197573362  0.182336650  0.163256331

VASP's OUTCAR for TlF, relaxed in r2SCAN+rVV10
  FREE ENERGIE OF THE ION-ELECTRON SYSTEM (eV)
  ---------------------------------------------------
  free  energy   TOTEN  =      -236.77495001 eV
  energy  without entropy=     -236.77495001  energy(sigma->0) =     -236.77495001
  in kB      -1.88355    -1.15494    -1.31148     0.00000     0.00000     0.00000
  external pressure =       -1.45 kB  Pullay stress =        0.00 kB
 VOLUME and BASIS-vectors are now :
 -----------------------------------------------------------------------------
  energy-cutoff  :      600.00
  volume of cell :      164.22
      direct lattice vectors                 reciprocal lattice vectors
     0.000000000  0.000000000 -5.025006024    -0.000000000 -0.000000000 -0.199004737
     0.000000000 -5.399150329  0.000000000    -0.000000000 -0.185214328 -0.000000000
    -6.052948157  0.000000000  0.000000000    -0.165208750 -0.000000000 -0.000000000
  length of vectors
     5.025006024  5.399150329  6.052948157     0.199004737  0.185214328  0.165208750

VASP's OUTCAR for K2TlF5, relaxed in r2SCAN+D3(BJ)
  FREE ENERGIE OF THE ION-ELECTRON SYSTEM (eV)
  ---------------------------------------------------
  free  energy   TOTEN  =      -427.39699705 eV
  energy  without entropy=     -427.39699705  energy(sigma->0) =     -427.39699705
 Edisp (eV)   -2.21922
  in kB      -2.40859    -2.47450    -2.49869     0.00000     0.00000     0.00000
  external pressure =       -2.46 kB  Pullay stress =        0.00 kB
 VOLUME and BASIS-vectors are now :
 -----------------------------------------------------------------------------
  energy-cutoff  :      600.00
  volume of cell :      494.79
      direct lattice vectors                 reciprocal lattice vectors
     0.000000000  0.000000000 -6.493312417    -0.000000000 -0.000000000 -0.154004603
     0.000000000 -7.260822454  0.000000000    -0.000000000 -0.137725445 -0.000000000
   -10.494685734  0.000000000  0.000000000    -0.095286322 -0.000000000 -0.000000000
  length of vectors
     6.493312417  7.260822454 10.494685734     0.154004603  0.137725445  0.095286322

VASP's OUTCAR for K2TlF5, relaxed in r2SCAN+D4
  FREE ENERGIE OF THE ION-ELECTRON SYSTEM (eV)
  ---------------------------------------------------
  free  energy   TOTEN  =      -426.47909222 eV
  energy  without entropy=     -426.47909222  energy(sigma->0) =     -426.47909222
  Edisp (eV):   -1.28831
  in kB      -2.45202    -2.55758    -2.52267     0.00000     0.00000     0.00000
  external pressure =       -2.51 kB  Pullay stress =        0.00 kB
 VOLUME and BASIS-vectors are now :
 -----------------------------------------------------------------------------
  energy-cutoff  :      600.00
  volume of cell :      498.53
      direct lattice vectors                 reciprocal lattice vectors
     0.000000000  0.000000000 -6.512769841    -0.000000000 -0.000000000 -0.153544502
     0.000000000 -7.267147503  0.000000000    -0.000000000 -0.137605574 -0.000000000
   -10.533179257  0.000000000  0.000000000    -0.094938098 -0.000000000 -0.000000000
  length of vectors
     6.512769841  7.267147503 10.533179257     0.153544502  0.137605574  0.094938098
